# Thermal expansion and heat capacity: KRb4Mg9Au4H27, polymorph S8

The nominal charges in KRb4Mg9Au4H27 are K +1, Rb +1, Mg +2, Au +1 and H -1.

Thermal expansion and heat capacity of polymorph S8, from harmonic phonons in the learned potential
| At 300 K | Value | Error bar | The bar covers |
| --- | --- | --- | --- |
| Volume expansion, first order (10⁻⁶/K) | 66.2 | ±11.1 | supercell, mesh and strain; the two theories |
| Volume expansion, quasi-harmonic over volume (10⁻⁶/K) | 76.2 | ±9.9 | the two theories; the fit's range |
| Grüneisen parameter, αBV/Cv | 0.81 | ±0.13 | supercell, mesh and strain; the two theories |
| Cp (J/(K mol of atoms)) | 13.67 | ±0.08 | supercell, mesh and strain; the expansion's bar |
| Vibrational entropy (J/(K mol of atoms)) | 18.67 | ±0.01 | supercell, mesh and strain |
| Static bulk modulus (GPa) | 18.3 | ±0.1 | supercell, mesh and strain |
| Bulk modulus, quasi-harmonic over volume (GPa) | 15.3 | ±0.1 | the fit's range |
| Cp (J/(g K)) | 0.435 | ±0.003 | supercell, mesh and strain; the expansion's bar |
| Debye temperature of the hot limit, from the mean square frequency (K) | 1591 | not calculated | nothing |

Linear expansion of S8 at 300 K, to first order (10⁻⁶/K)
| Run | Along a | Along b | Along c | Least principal value | Middle | Greatest |
| --- | --- | --- | --- | --- | --- | --- |
| Main | 14.4 | 38.9 | 13.1 | 11.4 | 15.7 | 39.2 |
| Repeated with other settings | 15.9 | 32.0 | 14.4 | 13.4 | 14.1 | 33.9 |

Against temperature
| T (K) | Volume expansion, first order (10⁻⁶/K) | Volume expansion, quasi-harmonic over volume (10⁻⁶/K) | Cp, first order (J/(g K)) | Bulk modulus, quasi-harmonic over volume (GPa) |
| --- | --- | --- | --- | --- |
| 100 | 43.0 | 45.0 | 0.234 | 16.6 |
| 200 | 56.7 | 62.1 | 0.340 | 16.0 |
| 300 | 66.2 | 76.2 | 0.435 | 15.3 |
| 400 | 73.4 | 88.9 | 0.518 | 14.6 |
| 600 | 82.2 | 112.2 | 0.636 | 13.1 |

Sources of the error bar on the first-order volume expansion of S8, added in quadrature
| Source | Arithmetic | Change (10⁻⁶/K) |
| --- | --- | --- |
| supercell, mesh and strain | 61.38 − 66.25 | −4.87 |
| the two theories | 76.19 − 66.25 | 9.94 |

Limits and warnings
No bar covers anharmonicity beyond the quasi-harmonic level or the functional's error.
In S8 48% of the rms force at 600 K isn't harmonic, so its values at that temperature and above are rough.
For Mg in S8 46% of the rms force isn't harmonic at 100 K, so that element's motion is rough from there.
No separate long-range electric term is added to the phonons, so the splitting of longitudinal from transverse optical modes is missing at Γ and rough near it.
Values above room temperature assume that the phase survives.

Wall time and hardware
The relaxation and the phonons at rest, under strain and at each volume, with their tests, in the learned potential, for S8 (45 atoms in the cell): 160 s on one H100 and 20 CPU cores, both shared with up to five other calculations.
